# Phonons of Sn in DFT: Ca2Sn5I2O6

Calculated with VASP (r²SCAN+rVV10) and phonopy.

## The displacements

| Run | Atom | Displacement (Å) | Energy above the undisplaced cell (meV) | Restoring force over displacement (eV/Å²) | Electronic steps |
| --- | --- | --- | --- | --- | --- |
| 1 | Sn 1 | 0.0190 −0.0063 −0.0000 | 1.65 | 8.084 | 13 |
| 2 | Sn 1 | −0.0190 0.0063 0.0000 | 1.62 | 8.087 | 15 |

## The run that the report quotes

```
DAV:   9    -0.631974933218E+03   -0.45581E-05   -0.23219E-05  6136   0.290E-01    0.760E-03
DAV:  10    -0.631974912145E+03    0.21072E-04   -0.22791E-05  9032   0.853E-02    0.579E-03
DAV:  11    -0.631974910887E+03    0.12584E-05   -0.86219E-07  3576   0.229E-02    0.494E-03
DAV:  12    -0.631974914725E+03   -0.38380E-05   -0.25697E-07  3488   0.336E-02    0.416E-03
DAV:  13    -0.631974923123E+03   -0.83984E-05   -0.74618E-07  3472   0.415E-02    0.224E-03
DAV:  14    -0.631974921993E+03    0.11302E-05   -0.89161E-07  3472   0.329E-02    0.129E-03
DAV:  15    -0.631974921554E+03    0.43938E-06   -0.40619E-07  3472   0.806E-03
   1 F= -.63197492E+03 E0= -.63197184E+03  d E =-.616861E-02
```

```
  FREE ENERGIE OF THE ION-ELECTRON SYSTEM (eV)
  ---------------------------------------------------
  free  energy   TOTEN  =      -631.97492155 eV

  energy  without entropy=     -631.96875295  energy(sigma->0) =     -631.97183725
 POSITION                                       TOTAL-FORCE (eV/Angst)
 -----------------------------------------------------------------------------------
      9.79243     -3.26414     -0.00000         0.152268     -0.052067      0.003200
      9.81141     -9.81141      0.00000         0.001395     -0.000858      0.003294
      9.81141     -6.54094      3.27047         0.002724      0.001055     -0.000111
      9.81141     -3.27047      6.54094        -0.004116     -0.000457      0.000502
      9.81141     -9.81141      6.54094        -0.002787      0.001289     -0.000288
      3.27047     -9.81141     -0.00000        -0.003849     -0.002903     -0.001113
      3.27047     -6.54094      3.27047         0.001374     -0.001054      0.002689
      3.27047     -3.27047      6.54094         0.000972     -0.001035      0.000206
      6.54094     -9.81141      3.27047        -0.004248     -0.002577      0.001813
      6.54094     -6.54094      6.54094        -0.004042     -0.001999     -0.000037
      3.27047     -3.27047      0.00000        -0.004195      0.000510      0.003169
      6.54094     -6.54094     -0.00000        -0.003757     -0.000703      0.001702
      6.54094     -3.27047      3.27047        -0.003392     -0.002914      0.002836
      1.63523     -8.17617     -1.63523        -0.025768     -0.016561     -0.021621
      1.63523     -4.90570      1.63523        -0.001085      0.001041     -0.001013
     11.44664     -4.90570      4.90570         0.001659      0.000178     -0.000535
     11.44664    -11.44664      4.90570        -0.046304      0.044918     -0.044313
      8.17617     -8.17617     -1.63523         0.002755      0.000875     -0.000523
      4.90570     -8.17617      1.63523         0.002074     -0.000201     -0.001639
      4.90570     -4.90570      4.90570        -0.000268      0.001566     -0.001080
      4.90570     -1.63523      8.17617        -0.045040      0.043797      0.038847
      8.17617     -8.17617      4.90570         0.000393      0.001814     -0.000960
      8.17617     -4.90570      8.17617         0.003129      0.001547     -0.001507
      4.90570     -1.63523      1.63523         0.001695     -0.000298     -0.001052
      8.17617     -4.90570      1.63523        -0.024873     -0.017078      0.019539
      8.17617    -11.44664      1.63523         0.003287      0.002115     -0.002004
 -----------------------------------------------------------------------------------
    total drift:                                0.000509      0.000322     -0.000007
```

## Frequencies at the wave vectors that the supercell holds, in THz

(−0.462, 0.385, 0.308): 1.29 1.69 3.39 4.70 5.52 5.61

(0.077, −0.231, −0.385): 1.32 1.55 3.33 4.96 5.47 5.52

Further known sources of error: the form of the fit or interpolation.
